# Phonons of Xe in DFT: VXe2Se3N

Calculated with VASP (r²SCAN+rVV10) and phonopy.

## The displacements

| Run | Atom | Displacement (Å) | Energy above the undisplaced cell (meV) | Restoring force over displacement (eV/Å²) | Electronic steps |
| --- | --- | --- | --- | --- | --- |
| 1 | Xe 1 | 0.0115 0.0115 0.0115 | 0.12 | 0.573 | 9 |
| 2 | Xe 1 | −0.0115 −0.0115 −0.0115 | 0.12 | 0.572 | 9 |

## The run that the report quotes

```
DAV:   3    -0.374686991066E+03   -0.60839E-03   -0.19540E-02   176   0.391E-01    0.857E-02
DAV:   4    -0.374686851898E+03    0.13917E-03   -0.98436E-04   192   0.809E-02    0.700E-02
DAV:   5    -0.374686926682E+03   -0.74785E-04   -0.53055E-05   192   0.304E-02    0.118E-02
DAV:   6    -0.374686926097E+03    0.58514E-06   -0.64264E-07   128   0.304E-03    0.640E-03
DAV:   7    -0.374686919986E+03    0.61110E-05   -0.71496E-07   128   0.440E-03    0.453E-04
DAV:   8    -0.374686919376E+03    0.60996E-06   -0.66613E-08   128   0.130E-03    0.227E-04
DAV:   9    -0.374686919841E+03   -0.46459E-06   -0.93434E-09   128   0.411E-04
   1 F= -.37468692E+03 E0= -.37468692E+03  d E =-.808572E-15
```

```
  FREE ENERGIE OF THE ION-ELECTRON SYSTEM (eV)
  ---------------------------------------------------
  free  energy   TOTEN  =      -374.68691984 eV

  energy  without entropy=     -374.68691984  energy(sigma->0) =     -374.68691984
 POSITION                                       TOTAL-FORCE (eV/Angst)
 -----------------------------------------------------------------------------------
      3.07692      3.07692      3.07692        -0.006620     -0.006620     -0.006620
      3.06538      6.13075      6.13075         0.000057      0.001609      0.001609
     -3.06538      3.06538      3.06538        -0.000040      0.000088      0.000088
     -3.06538      6.13075      6.13075         0.000095      0.001518      0.001518
      6.13075      3.06538      6.13075         0.001609      0.000057      0.001609
      0.00000      0.00000      3.06538         0.001518      0.001518      0.000095
      0.00000      3.06538      6.13075        -0.000009      0.000077     -0.000030
      0.00000      6.13075      9.19613        -0.000030     -0.000009      0.000077
      3.06538     -3.06538      3.06538         0.000088     -0.000040      0.000088
      3.06538      0.00000      6.13075         0.000077     -0.000009     -0.000030
      3.06538      3.06538      9.19613         0.000088      0.000088     -0.000040
      3.06538      6.13075     12.26151         0.000077     -0.000030     -0.000009
      6.13075     -3.06538      6.13075         0.001518      0.000095      0.001518
      6.13075      0.00000      9.19613        -0.000009     -0.000030      0.000077
      6.13075      3.06538     12.26151        -0.000030      0.000077     -0.000009
      0.00000      0.00000      9.19613         0.001609      0.001609      0.000057
 -----------------------------------------------------------------------------------
    total drift:                               -0.000911     -0.000911     -0.000911
```

## Frequencies at the wave vectors that the supercell holds, in THz

(−0.250, −0.250, 0.500): 0.72 0.98 1.19

(0.500, 0.500, −0.000): 0.97 0.97 1.36

Further known sources of error: the cutoff or the Fourier grid.
